# The sliding calculation for F2-1: KH2Pb2AuO4

Its self-consistent runs, the preliminary ones and those for corrections included. Energies and band edges depend on the cutoff and k-points, and different programs and functionals share no zero
| Program | Functional | Cutoff (eV) | Cell | Å³/atom | k-points | Energy (eV) | Pressure (GPa) | Largest force (eV/Å) |
| --- | --- | --- | --- | --- | --- | --- | --- | --- |
| VASP | r2scan+rvv10 | 600 | K2Pb4Au2O8H4 | 16.012 | 21 | −419.44830 | −0.060 | 0.0131 |
| VASP | r2scan+rvv10 | 600 | K2Pb4Au2O8H4 | 17.178 | 31 | −415.47322 | 3.441 | 4.1837 |
| VASP | r2scan+rvv10 | 600 | K2Pb4Au2O8H4 | 16.330 | 21 | −419.39782 | −0.508 | 0.1942 |
| VASP | r2scan+rvv10 | 600 | K2Pb4Au2O8H4 | 18.241 | 31 | −417.21011 | 0.185 | 1.5990 |
| VASP | r2scan+rvv10 | 600 | K2Pb4Au2O8H4 | 17.624 | 31 | −405.80878 | 7.809 | 20.8160 |
| VASP | r2scan+rvv10 | 600 | K2Pb4Au2O8H4 | 18.896 | 31 | −413.80274 | 2.477 | 10.6872 |
| VASP | r2scan+rvv10 | 600 | K2Pb4Au2O8H4 | 16.754 | 31 | −417.35348 | 2.465 | 2.7428 |
| VASP | r2scan+rvv10 | 600 | K2Pb4Au2O8H4 | 17.518 | 31 | −418.04138 | 0.369 | 1.4846 |
| VASP | r2scan+rvv10 | 600 | K2Pb4Au2O8H4 | 16.669 | 31 | −416.10508 | 2.651 | 6.0394 |
| VASP | r2scan+rvv10 | 600 | K2Pb4Au2O8H4 | 17.533 | 31 | −417.20254 | 0.378 | 2.2381 |
| VASP | r2scan+rvv10 | 600 | K2Pb4Au2O8H4 | 16.627 | 31 | −418.31096 | −0.279 | 0.9109 |
| VASP | r2scan+rvv10 | 600 | K2Pb4Au2O8H4 | 18.069 | 31 | −405.34087 | 7.987 | 23.0541 |
| VASP | r2scan+rvv10 | 600 | K2Pb4Au2O8H4 | 19.342 | 31 | −413.09643 | 2.354 | 10.9682 |
| VASP | r2scan+rvv10 | 600 | K2Pb4Au2O8H4 | 17.178 | 31 | −415.14329 | 5.108 | 5.7775 |
| VASP | r2scan+rvv10 | 600 | K2Pb4Au2O8H4 | 18.451 | 31 | −417.53052 | 0.319 | 1.3212 |
| VASP | r2scan+rvv10 | 600 | K2Pb4Au2O8H4 | 17.284 | 31 | −414.97248 | 3.962 | 7.8901 |
| VASP | r2scan+rvv10 | 600 | K2Pb4Au2O8H4 | 18.476 | 31 | −417.17636 | 0.054 | 1.6889 |
| VASP | r2scan+rvv10 | 600 | K2Pb4Au2O8H4 | 16.712 | 31 | −416.78514 | 1.666 | 2.2037 |
| VASP | r2scan+rvv10 | 600 | K2Pb4Au2O8H4 | 17.573 | 31 | −417.67376 | −0.377 | 1.3084 |
| VASP | r2scan+rvv10 | 600 | K2Pb4Au2O8H4 | 17.942 | 31 | −413.03976 | 5.658 | 8.9945 |
| VASP | r2scan+rvv10 | 600 | K2Pb4Au2O8H4 | 19.214 | 31 | −416.75678 | 0.009 | 2.4500 |
| VASP | r2scan+rvv10 | 600 | K2Pb4Au2O8H4 | 16.500 | 31 | −418.51192 | 0.473 | 1.5047 |
| VASP | r2scan+rvv10 | 600 | K2Pb4Au2O8H4 | 16.918 | 31 | −418.65895 | −0.334 | 1.2594 |
| VASP | r2scan+rvv10 | 600 | K2Pb4Au2O8H4 | 16.266 | 31 | −416.18231 | 2.469 | 8.6669 |
| VASP | r2scan+rvv10 | 600 | K2Pb4Au2O8H4 | 16.491 | 31 | −416.27290 | 2.112 | 8.4224 |
